# Powder patterns and thermal motion: GeRh8Au3, polymorph F2

DFT here is VASP in r²SCAN+rVV10.

GeRh8Au3 is treated as an alloy, with no charges.

Conventional cell of polymorph F2 at 300 K, from DFT's static cell and the learned potential's expansion by zero-point and thermal motion together
Polymorph F2's values are those of ordering F2-161 (P1, 48 atoms) alone. It stands for 100% of the weight at 300 K, which is its own and that of any other orderings that weren't calculated and are assigned to it. It is periodic, so disorder among the sites isn't included.
| Space group | a (Å) | b | c | α (°) | β | γ |
| --- | --- | --- | --- | --- | --- | --- |
| P1 | 3.873 | 3.877 | 48.121 | 89.9 | 87.7 | 90.0 |

Its highest X-ray peaks from 2θ = 3.1° to 70°, simulated for a wavelength of 1.5406 Å and lines 0.12° wide, each given by the reflection that adds the most at its top
| h k l | d (Å) | 2θ (°) | Peak's height (highest = 100) |
| --- | --- | --- | --- |
| 0 0 2 | 24.042 | 3.67 | 45 |
| 1 1 13 | 2.233 | 40.36 | 100 |
| 2 0 1 | 1.937 | 46.88 | 41 |
| 0 0 25 | 1.923 | 47.22 | 16 |
| 2 −2 1 | 1.370 | 68.42 | 13 |
| 2 0 26 | 1.364 | 68.76 | 11 |

Mean square displacements in F2 at 300 K, in the learned potential (Å²)
| Rh | Au | Ge |
| --- | --- | --- |
| 0.0048 | 0.0104 | 0.0064 |

Limits and warnings
Texture, absorption, anomalous scattering and diffuse scattering are left out.
The peaks' angles have no error bar, since the learned potential's relaxed structure is too far from DFT's for their lines to be compared.
Each ordering is periodic, so lines that come only from its order would be weaker, broader or absent in a disordered sample.
Neutrons are strongly absorbed by natural Rh, and that absorption is left out.
For these phonons DFT's structure of F2 was relaxed afresh in the learned potential, which changed it by −0.2% in volume and up to 0.78 Å in an atom's place. Only the thermal motion and expansion come from the result, which can differ from the search's structure too.
With the force constants interpolated between the supercell's own wave vectors, F2 has imaginary modes down to 1.54i THz, which are left out of any sum that meets them. At q = (1/2, 1/2, 0) in the conventional cell's reciprocal axes, interpolation gives 1.54i THz, and a supercell that holds that wave vector gives 1.54i THz. So the structure may distort when cold, and values that hang on the lowest modes are unsure.
For Au in F2 45% of the rms force isn't harmonic at 600 K, so that element's motion is rough from there.
